# A search for the first reaction for S3: Cs3ReS3F

Its self-consistent runs, the preliminary ones and those for corrections included. Energies and band edges depend on the cutoff and k-points, and different programs and functionals share no zero
| Program | Functional | Cutoff (eV) | Cell | Å³/atom | k-points | Energy (eV) | Pressure (GPa) | Largest force (eV/Å) |
| --- | --- | --- | --- | --- | --- | --- | --- | --- |
| VASP | r2scan+rvv10 (spin) | 500 | Cs1F1 | 27.188 | 10 | −34.88713 |  | 0.0000 |
| VASP | r2scan+rvv10 | 600 | Cs1F1 | 26.352 | 8 | −34.88631 | 0.009 | 0.0000 |
| VASP | r2scan+rvv10 | 600 | Cs1F1 | 26.352 | 20 | −34.88631 | 0.047 | 0.0000 |
| VASP | r2scan+rvv10 (spin) | 500 | Cs4S4 | 35.303 | 9 | −145.53851 |  | 0.0301 |
| VASP | r2scan+rvv10 | 600 | Cs4S4 | 33.747 | 6 | −145.56641 | 0.004 | 0.0045 |
| VASP | r2scan+rvv10 | 600 | Cs4S4 | 33.747 | 24 | −145.56533 | 0.035 | 0.0080 |
| VASP | r2scan+rvv10 (spin) | 500 | Cs10Re6S14 | 31.865 | 6 | −727.60148 |  | 0.3788 |
| VASP | r2scan+rvv10 | 600 | Cs10Re6S14 | 30.495 | 3 | −727.82305 | −0.036 | 0.0174 |
| VASP | r2scan+rvv10 | 600 | Cs10Re6S14 | 30.495 | 14 | −727.82356 | 0.014 | 0.0444 |
| VASP | r2scan+rvv10 (spin) | 500 | Cs8Re4S16 | 33.968 | 5 | −578.44146 |  | 0.2283 |
| VASP | r2scan+rvv10 (spin) | 600 | Cs8Re4S16 | 32.121 | 6 | −578.66062 | 0.014 | 0.0132 |
| VASP | r2scan+rvv10 | 500 | Cs8Re4S16 | 32.121 | 12 | −578.18817 |  | 0.0853 |
| VASP | r2scan+rvv10 (spin) | 500 | Cs8Re4S16 | 32.121 | 12 | −578.61708 |  | 0.0150 |
| VASP | r2scan+rvv10 (spin) | 500 | Cs8Re4S16 | 32.121 | 12 | −578.54553 |  | 0.0305 |
| VASP | r2scan+rvv10 (spin) | 500 | Cs8Re4S16 | 32.121 | 12 | −578.54071 |  | 0.0310 |
| VASP | r2scan+rvv10 (spin) | 500 | Cs8Re4S16 | 32.121 | 12 | −578.52945 |  | 0.0327 |
| VASP | r2scan+rvv10 (spin) | 600 | Cs8Re4S16 | 32.121 | 18 | −578.65386 | 0.065 | 0.0159 |
| VASP | r2scan+rvv10 (spin) | 500 | Cs2S2 | 43.196 | 11 | −72.72184 |  | 0.0290 |
| VASP | r2scan+rvv10 | 600 | Cs2S2 | 41.530 | 8 | −72.73370 | 0.013 | 0.0048 |
| VASP | r2scan+rvv10 | 600 | Cs2S2 | 41.530 | 30 | −72.73463 | 0.031 | 0.0054 |
| VASP | r2scan+rvv10 (spin) | 500 | Cs8S4O16 | 20.219 | 6 | −392.22580 |  | 0.1029 |
| VASP | r2scan+rvv10 | 600 | Cs8S4O16 | 19.586 | 5 | −392.36311 | 0.080 | 0.0259 |
| VASP | r2scan+rvv10 | 600 | Cs8S4O16 | 19.586 | 16 | −392.36359 | 0.042 | 0.0255 |
| VASP | r2scan+rvv10 (spin) | 500 | Cs4S4 | 36.912 | 8 | −145.49015 |  | 0.0367 |
| VASP | r2scan+rvv10 | 600 | Cs4S4 | 35.349 | 6 | −145.50614 | 0.053 | 0.0342 |
| VASP | r2scan+rvv10 | 600 | Cs4S4 | 35.349 | 12 | −145.50676 | 0.083 | 0.0361 |
| VASP | r2scan+rvv10 (spin) | 500 | Cs8Re12S24 | 24.698 | 4 | −1085.60082 |  | 0.2418 |
| VASP | r2scan+rvv10 | 600 | Cs8Re12S24 | 23.859 | 3 | −1085.88398 | 0.003 | 0.0133 |
| VASP | r2scan+rvv10 | 600 | Cs8Re12S24 | 23.859 | 8 | −1085.89864 | 0.059 | 0.0242 |
| VASP | r2scan+rvv10 (spin) | 500 | Cs12Re12S30 | 29.998 | 2 | −1246.97969 |  | 0.1624 |
| VASP | r2scan+rvv10 | 600 | Cs12Re12S30 | 28.682 | 2 | −1247.43082 | 0.016 | 0.0051 |
| VASP | r2scan+rvv10 | 600 | Cs12Re12S30 | 28.682 | 6 | −1247.43740 | 0.062 | 0.0128 |
| VASP | r2scan+rvv10 (spin) | 500 | Cs8Re12S26 | 26.118 | 4 | −1102.07587 |  | 0.1953 |
| VASP | r2scan+rvv10 | 600 | Cs8Re12S26 | 24.894 | 2 | −1102.47713 | −0.034 | 0.0035 |
| VASP | r2scan+rvv10 | 600 | Cs8Re12S26 | 24.894 | 8 | −1102.49295 | 0.042 | 0.0160 |
